# Phonons of ZnCl2 in DFT: Cs6KTlZn6Au4Cl24

Calculated with VASP (r²SCAN+rVV10) and phonopy.

## The displacements

| Run | Atom | Displacement (Å) | Energy above the undisplaced cell (meV) | Restoring force over displacement (eV/Å²) | Electronic steps |
| --- | --- | --- | --- | --- | --- |
| 1 | Cl 1 | −0.0099 −0.0099 −0.0143 | 1.01 | 6.174 | 13 |
| 2 | Zn 33 | −0.0099 −0.0099 −0.0143 | 1.53 | 7.675 | 14 |
| 3 | Cl 1 | 0.0099 0.0099 0.0143 | 1.44 | 5.913 | 13 |
| 4 | Zn 33 | 0.0099 0.0099 0.0143 | 1.53 | 7.675 | 13 |

## The run that the report quotes

```
DAV:   7    -0.386863541147E+03    0.16623E-04   -0.11076E-03   784   0.708E-01    0.309E-02
DAV:   8    -0.386863526563E+03    0.14583E-04   -0.23256E-04   800   0.178E-01    0.200E-02
DAV:   9    -0.386863485944E+03    0.40620E-04   -0.73520E-05   736   0.168E-01    0.852E-03
DAV:  10    -0.386863489186E+03   -0.32419E-05   -0.25105E-05   568   0.979E-02    0.343E-03
DAV:  11    -0.386863487675E+03    0.15110E-05   -0.56262E-06   440   0.497E-02    0.194E-03
DAV:  12    -0.386863484731E+03    0.29434E-05   -0.61638E-07   336   0.193E-02    0.110E-03
DAV:  13    -0.386863485070E+03   -0.33913E-06   -0.20464E-06   352   0.145E-02
   1 F= -.38686349E+03 E0= -.38686349E+03  d E =-.593282E-17
```

```
  FREE ENERGIE OF THE ION-ELECTRON SYSTEM (eV)
  ---------------------------------------------------
  free  energy   TOTEN  =      -386.86348507 eV

  energy  without entropy=     -386.86348507  energy(sigma->0) =     -386.86348507
 POSITION                                       TOTAL-FORCE (eV/Angst)
 -----------------------------------------------------------------------------------
     -7.31558     -5.48668     -9.21680        -0.000308      0.000733      0.000079
    -10.97337      1.82889     -9.21680         0.064925      0.000431      0.057471
     -7.31558      1.82889     -9.21680        -0.005951     -0.000345     -0.006257
     -3.65779      1.82889     -9.21680        -0.000096     -0.000355     -0.006410
     -7.31558     -1.82889     -9.21680         0.001053      0.000085     -0.006857
     -3.65779     -1.82889     -9.21680        -0.001206     -0.001787     -0.006158
     -7.31558      5.48668     -9.21680        -0.003986     -0.002097     -0.005132
    -10.97337     -1.82889     -9.21680         0.003815     -0.000231     -0.004408
    -12.80226     -0.00000     -6.63535         0.001072      0.000151      0.005636
     -9.14447      0.00000     -6.63535        -0.000104      0.000185      0.005730
     -5.48668     -0.00000     -6.63535        -0.000242     -0.000190      0.007055
     -1.82889      0.00000     -6.63535        -0.001061     -0.000249      0.006871
     -5.48668     -3.65779     -6.63535         0.001186      0.000274      0.005520
     -9.14447      3.65779     -6.63535        -0.001352     -0.000084      0.005930
     -5.48668      3.65779     -6.63535        -0.000518     -0.000265      0.006799
     -9.14447     -3.65779     -6.63535         0.000376      0.000138      0.006875
    -12.80226     -0.00000     -1.35130         0.001030      0.058300      0.068263
     -9.14447      0.00000     -1.35130        -0.000253      0.003888      0.010440
     -5.48668     -0.00000     -1.35130        -0.000355     -0.000054      0.008211
     -1.82889      0.00000     -1.35130        -0.001813     -0.001385      0.008596
     -5.48668     -3.65779     -1.35130         0.000734     -0.001210      0.015870
     -9.14447      3.65779     -1.35130        -0.002148     -0.003951      0.009824
     -5.48668      3.65779     -1.35130        -0.000411     -0.005754      0.008639
     -9.14447     -3.65779     -1.35130         0.000089      0.001242      0.007962
     -7.31558     -5.48668     -3.93275         0.000198      0.001079     -0.009212
    -10.97337      1.82889     -3.93275         0.000022      0.001225     -0.009064
     -7.31558      1.82889     -3.93275        -0.000203     -0.000670     -0.007851
     -3.65779      1.82889     -3.93275        -0.000211     -0.000944     -0.007924
     -7.31558     -1.82889     -3.93275         0.000262      0.000479     -0.007762
     -3.65779     -1.82889     -3.93275        -0.000243     -0.000407     -0.008104
     -7.31558      5.48668     -3.93275        -0.000320     -0.001115     -0.008751
    -10.97337     -1.82889     -3.93275         0.000133     -0.000116     -0.008898
     -5.47679     -5.47679    -10.55381        -0.077416     -0.070751     -0.112238
     -9.14447      1.82889      0.00000         0.017560     -0.000961     -0.014701
     -5.48668      1.82889      0.00000         0.002370      0.002402     -0.004191
     -1.82889      1.82889      0.00000         0.003569     -0.000929     -0.004964
     -5.48668     -1.82889      0.00000        -0.001022      0.003562     -0.005025
     -1.82889     -1.82889      0.00000         0.004710      0.004734     -0.000802
     -5.48668      5.48668      0.00000        -0.001006      0.017541     -0.014653
     -9.14447     -1.82889      0.00000        -0.002557     -0.002530     -0.000819
      0.00000      0.00000     -5.28405        -0.000671      0.000629      0.002608
    -10.97337     -0.00000     -5.28405        -0.001187     -0.001147      0.003492
     -7.31558      0.00000     -5.28405         0.000847      0.000272      0.001005
     -3.65779      0.00000     -5.28405         0.000852      0.000851      0.000559
     -7.31558     -3.65779     -5.28405        -0.002464     -0.002428      0.001723
     -3.65779     -3.65779     -5.28405         0.000640     -0.000618      0.002607
     -7.31558      3.65779     -5.28405         0.001430      0.001491      0.001414
     -3.65779      3.65779     -5.28405         0.000236      0.000878      0.000999
 -----------------------------------------------------------------------------------
    total drift:                                0.002184      0.000762      0.003631
```

## Frequencies at the wave vectors that the supercell holds, in THz

(0.500, 0.000, 0.000): 1.28 1.28 1.87 1.87 2.06 2.06 2.80 2.80 4.63 4.63 7.80 7.80 8.01 8.01 8.45 8.45 9.47 9.47

(0.250, 0.250, 0.000): 1.42 1.62 2.29 2.40 2.62 2.75 3.14 3.28 3.87 3.98 7.61 7.67 8.19 8.27 8.70 8.89 9.15 9.49

(0.500, 0.500, 0.000): 2.18 2.18 3.15 3.15 3.45 3.45 3.50 3.50 4.34 4.34 8.23 8.23 8.28 8.28 9.02 9.02 9.12 9.12
